# A swap for S1: Na2Li3In2Cu3Ag2Sn4S2O12

Its self-consistent runs, the preliminary ones and those for corrections included. Energies and band edges depend on the cutoff and k-points, and different programs and functionals share no zero. A gap that is reported also takes in k-points off these meshes
| Program | Functional | Cutoff (eV) | Cell | Å³/atom | k-points | Energy (eV) | Band edges on its mesh (eV) | Pressure (GPa) | Largest force (eV/Å) |
| --- | --- | --- | --- | --- | --- | --- | --- | --- | --- |
| Our DFT code | r2scan+rvv10 | 500 | Na4Li6Ag4Cu6In4Sn8O24S4 | 15.698 | 7 | −165386.88256 | 7.2556 8.8407 | −0.162 | 0.0446 |
| Our DFT code | r2scan+rvv10 | 500 | Na4Li6Ag4Cu6In4Sn8O24S4 | 15.685 | 7 | −165386.88451 | 7.2685 8.8504 | 0.002 | 0.0097 |
| Our DFT code | r2scan+rvv10 | 500 | Na4Li6Ag4Cu6In4Sn8O24S4 | 15.685 | 26 | −165386.88456 | 7.2684 8.8182 | 0.002 | 0.0096 |
| Our DFT code | r2scan+rvv10 | 500 | Ag4Na4Li6Cu6In4Sn8O24S4 | 15.685 | 6 | −165386.75063 | 7.2321 8.4762 | −0.312 | 0.0085 |
| Our DFT code | r2scan+rvv10 (spin) | 500 | Ag4Na4Li6Cu6In4Sn8O24S4 | 15.685 | 6 | −165386.75063 | 7.2321 8.4762 | −0.312 | 0.0085 |
| Our DFT code | r2scan+rvv10 | 500 | Na4Li6Ag4Cu6In4Sn8O24S4 | 15.685 | 6 | −165386.64237 | 7.3508 8.8181 | 0.170 | 0.0144 |
| Our DFT code | r2scan+rvv10 (spin) | 500 | Na4Li6Ag4Cu6In4Sn8O24S4 | 15.685 | 6 | −165386.64237 | 7.3508 8.8181 | 0.170 | 0.0144 |
| Our DFT code | r2scan+rvv10 | 500 | Na4Li6Cu6Ag4In4Sn8O24S4 | 15.685 | 6 | −165386.64933 | 7.2621 8.8797 | −0.261 | 0.0032 |
| Our DFT code | r2scan+rvv10 (spin) | 500 | Na4Li6Cu6Ag4In4Sn8O24S4 | 15.685 | 6 | −165386.64933 | 7.2621 8.8797 | −0.261 | 0.0032 |
| Our DFT code | r2scan+rvv10 | 500 | Na4Li6Ag4Cu6In4Sn8O24S4 | 15.685 | 14 | −165386.88459 | 7.2534 8.8945 | 0.002 | 0.0095 |
| Our DFT code | r2scan+rvv10 | 500 | Na4Li6Ag4Cu6In4Sn8O24S4 | 15.685 | 7 | −165386.88451 | 7.2685 8.8504 |  |  |
| Our DFT code | r2scan+rvv10 | 500 | Na4Li6Ag4Cu6In4Sn8O24S4 | 15.685 | 6 | −165386.88470 | 7.2686 8.8504 | 0.001 | 0.0091 |
| Our DFT code | r2scan+rvv10 | 500 | Ag4Na4Li6Cu6In4Sn8O24S4 | 15.685 | 14 | −165386.75110 | 7.2242 8.4988 | −0.312 | 0.0087 |
| Our DFT code | r2scan+rvv10 | 500 | Na4Li6Cu6Ag4In4Sn8O24S4 | 15.685 | 14 | −165386.64922 | 7.2621 8.8772 | −0.261 | 0.0040 |
| Our DFT code | r2scan+rvv10 | 500 | Na4Li6Ag4Cu6In4Sn8O24S4 | 15.685 | 14 | −165386.64292 | 7.3509 8.8481 | 0.170 | 0.0140 |
| Our DFT code | r2scan+rvv10 | 500 | Na4Li6Ag4Cu6In4Sn8O24S4 | 15.685 | 6 | −165386.88431 | 7.2679 8.8471 | −0.004 | 0.0201 |
| Our DFT code | r2scan+rvv10 | 500 | Na4Li6Ag4Cu6In4Sn8O24S4 | 15.685 | 6 | −165386.53767 | 7.4017 8.9484 | −0.158 | 0.0130 |
| Our DFT code | r2scan+rvv10 (spin) | 500 | Na4Li6Ag4Cu6In4Sn8O24S4 | 15.685 | 6 | −165386.53767 | 7.4017 8.9484 | −0.158 | 0.0130 |
| Our DFT code | r2scan+rvv10 | 500 | Na4Li6Ag4Cu6Sn8In4O24S4 | 15.685 | 6 | −165383.24486 | 7.2672 7.4416 | −0.414 | 0.0034 |
| Our DFT code | r2scan+rvv10 (spin) | 500 | Na4Li6Ag4Cu6Sn8In4O24S4 | 15.685 | 6 | −165383.24486 | 7.2672 7.4416 | −0.414 | 0.0034 |
| Our DFT code | r2scan+rvv10 | 500 | Na4In4Li6Ag4Cu6Sn8O24S4 | 15.685 | 6 | −165385.72264 | 7.1572 8.4619 | −0.238 | 0.0095 |
| Our DFT code | r2scan+rvv10 (spin) | 500 | Na4In4Li6Ag4Cu6Sn8O24S4 | 15.685 | 6 | −165385.72264 | 7.1572 8.4619 | −0.238 | 0.0096 |
| Our DFT code | r2scan+rvv10 | 500 | Na4In4Li6Ag4Cu6Sn8O24S4 | 15.685 | 14 | −165385.72434 | 7.1328 8.4584 | −0.237 | 0.0102 |
| Our DFT code | r2scan+rvv10 | 500 | Na4Li6Ag4Cu6In4Sn8O24S4 | 15.685 | 6 | −165386.88464 | 7.2685 8.8489 | −0.003 | 0.0069 |
